# Powder patterns and thermal motion: YScAl16Hg2O28, polymorph F3

DFT here is VASP in r²SCAN+rVV10.

The nominal charges in YScAl16Hg2O28 are Y +3, Sc +3, Al +3, Hg +1 and O -2.

Conventional cell of polymorph F3 at 300 K, from DFT's static cell and the learned potential's expansion by zero-point and thermal motion together
Polymorph F3's values are those of ordering F3-1 (P1, 48 atoms) alone. It stands for 100% of the weight at 300 K, which is its own and that of any other orderings that weren't calculated and are assigned to it. It is periodic, so disorder among the sites isn't included.
| Space group | a (Å) | b | c | α (°) | β | γ |
| --- | --- | --- | --- | --- | --- | --- |
| P1 | 7.315 | 7.399 | 9.958 | 76.8 | 87.2 | 82.2 |

Its highest X-ray peaks from 2θ = 3.1° to 70°, simulated for a wavelength of 1.5406 Å and lines 0.12° wide, each given by the reflection that adds the most at its top, and how far the learned potential's own cell would shift that
| h k l | d (Å) | 2θ (°) | Peak's height (highest = 100) | Shift in 2θ (°) |
| --- | --- | --- | --- | --- |
| 1 0 1 | 5.859 | 15.11 | 89 | 0.02 |
| 1 2 1 | 3.435 | 25.91 | 64 | 0.03 |
| 1 2 0 | 3.380 | 26.35 | 65 | 0.03 |
| 0 2 −1 | 3.133 | 28.46 | 77 | 0.04 |
| 1 0 3 | 2.973 | 30.03 | 100 | 0.02 |
| −1 1 3 | 2.867 | 31.17 | 60 | 0.01 |

Mean square displacements in F3 at 300 K, in the learned potential (Å²)
| O | Al | Sc | Y | Hg |
| --- | --- | --- | --- | --- |
| 0.0047 | 0.0038 | 0.0050 | 0.0048 | 0.0118 |

Limits and warnings
Texture, absorption, anomalous scattering and diffuse scattering are left out.
Each ordering is periodic, so lines that come only from its order would be weaker, broader or absent in a disordered sample.
Neutrons are strongly absorbed by natural Hg, and that absorption is left out.
No separate long-range electric term is added to the phonons, so the splitting of longitudinal from transverse optical modes is missing at Γ and rough near it.
